# Tests for magnetic moments: Cs5K5Rb6Tl5Au6Cl18F9

The nominal charges in Cs5K5Rb6Tl5Au6Cl18F9 are Cs +1, K +1, Rb +1, Tl +1, Au +1, Cl -1 and F -1.

Our DFT code, spin-polarised r²SCAN, polymorph S4, seeded moments: parallel (some lines and columns)
Crystal: 54 atoms, lattice volume = 1558.859 Å³
Starting moments: Σ|m| = 54 μB on 54 of 54 sites
SCF iter   1: F=-218619.118920 eV  dr2=4.13e2  M=6.197 μB ∫|m|=11.554 μB
SCF iter   2: F=-218931.168685 eV  dr2=3.51e1  M=0.000 μB ∫|m|=4.853 μB
SCF iter  10: F=-218947.483272 eV  dr2=4.20e-4  M=0.000 μB ∫|m|=0.074 μB
SCF iter  18: F=-218947.483578 eV  dr2=6.93e-10  M=0.000 μB ∫|m|=0.000 μB
SCF converged after 18 iterations
Magnetization: 0.0000 μB (256.0000 up, 256.0000 down)
Absolute magnetization: 0.0001 μB (∫|ρ↑−ρ↓|, with the PAW one-centre terms)
E sigma→0 (E₀):  -218947.483578 eV

Our DFT code, spin-polarised r²SCAN, polymorph S4, seeded moments: opposed 1 (some lines and columns)
Crystal: 54 atoms, lattice volume = 1558.859 Å³
Starting moments: Σ|m| = 54 μB on 54 of 54 sites
SCF iter   1: F=-218624.124329 eV  dr2=4.07e2  M=-2.317 μB ∫|m|=12.014 μB
SCF iter   2: F=-218929.018968 eV  dr2=3.79e1  M=0.000 μB ∫|m|=5.439 μB
SCF iter  10: F=-218947.483063 eV  dr2=5.14e-4  M=0.000 μB ∫|m|=0.103 μB
SCF iter  18: F=-218947.483578 eV  dr2=1.06e-9  M=0.000 μB ∫|m|=0.000 μB
SCF converged after 18 iterations
Magnetization: 0.0000 μB (256.0000 up, 256.0000 down)
Absolute magnetization: 0.0001 μB (∫|ρ↑−ρ↓|, with the PAW one-centre terms)
E sigma→0 (E₀):  -218947.483578 eV

Our DFT code, spin-polarised r²SCAN, polymorph S4, seeded moments: opposed 2 (some lines and columns)
Crystal: 54 atoms, lattice volume = 1558.859 Å³
Starting moments: Σ|m| = 54 μB on 54 of 54 sites
SCF iter   1: F=-218630.531152 eV  dr2=4.00e2  M=3.586 μB ∫|m|=11.838 μB
SCF iter   2: F=-218930.665009 eV  dr2=3.54e1  M=0.000 μB ∫|m|=5.190 μB
SCF iter  10: F=-218947.483133 eV  dr2=4.91e-4  M=0.000 μB ∫|m|=0.094 μB
SCF iter  18: F=-218947.483578 eV  dr2=9.37e-10  M=0.000 μB ∫|m|=0.000 μB
SCF converged after 18 iterations
Magnetization: 0.0000 μB (256.0000 up, 256.0000 down)
Absolute magnetization: 0.0001 μB (∫|ρ↑−ρ↓|, with the PAW one-centre terms)
E sigma→0 (E₀):  -218947.483578 eV

Our DFT code, spin-polarised r²SCAN, polymorph S50, seeded moments: parallel (some lines and columns)
Crystal: 54 atoms, lattice volume = 1542.262 Å³
Starting moments: Σ|m| = 54 μB on 54 of 54 sites
SCF iter   1: F=-218593.350708 eV  dr2=4.40e2  M=6.443 μB ∫|m|=11.420 μB
SCF iter   2: F=-218931.012644 eV  dr2=3.52e1  M=0.000 μB ∫|m|=4.804 μB
SCF iter  10: F=-218947.308293 eV  dr2=5.06e-4  M=0.000 μB ∫|m|=0.077 μB
SCF iter  19: F=-218947.308622 eV  dr2=4.39e-10  M=0.000 μB ∫|m|=0.000 μB
SCF converged after 19 iterations
Magnetization: 0.0000 μB (256.0000 up, 256.0000 down)
Absolute magnetization: 0.0000 μB (∫|ρ↑−ρ↓|, with the PAW one-centre terms)
E sigma→0 (E₀):  -218947.308622 eV

Our DFT code, spin-polarised r²SCAN, polymorph S50, seeded moments: opposed 1 (some lines and columns)
Crystal: 54 atoms, lattice volume = 1542.262 Å³
Starting moments: Σ|m| = 54 μB on 54 of 54 sites
SCF iter   1: F=-218589.461468 eV  dr2=4.44e2  M=-2.172 μB ∫|m|=12.573 μB
SCF iter   2: F=-218932.562212 eV  dr2=3.14e1  M=0.000 μB ∫|m|=5.025 μB
SCF iter  10: F=-218947.308443 eV  dr2=3.72e-4  M=0.000 μB ∫|m|=0.053 μB
SCF iter  18: F=-218947.308622 eV  dr2=2.44e-9  M=0.000 μB ∫|m|=0.000 μB
SCF converged after 18 iterations
Magnetization: 0.0000 μB (256.0000 up, 256.0000 down)
Absolute magnetization: 0.0001 μB (∫|ρ↑−ρ↓|, with the PAW one-centre terms)
E sigma→0 (E₀):  -218947.308622 eV

Our DFT code, spin-polarised r²SCAN, polymorph S50, seeded moments: opposed 2 (some lines and columns)
Crystal: 54 atoms, lattice volume = 1542.262 Å³
Starting moments: Σ|m| = 54 μB on 54 of 54 sites
SCF iter   1: F=-218599.694752 eV  dr2=4.33e2  M=4.373 μB ∫|m|=12.042 μB
SCF iter   2: F=-218930.332898 eV  dr2=3.58e1  M=0.000 μB ∫|m|=5.169 μB
SCF iter  10: F=-218947.308175 eV  dr2=5.47e-4  M=0.000 μB ∫|m|=0.093 μB
SCF iter  18: F=-218947.308622 eV  dr2=2.10e-9  M=0.000 μB ∫|m|=0.000 μB
SCF converged after 18 iterations
Magnetization: 0.0000 μB (256.0000 up, 256.0000 down)
Absolute magnetization: 0.0001 μB (∫|ρ↑−ρ↓|, with the PAW one-centre terms)
E sigma→0 (E₀):  -218947.308622 eV

Our DFT code, spin-polarised r²SCAN, polymorph S7, seeded moments: parallel (some lines and columns)
Crystal: 54 atoms, lattice volume = 1556.428 Å³
Starting moments: Σ|m| = 54 μB on 54 of 54 sites
SCF iter   1: F=-218599.992883 eV  dr2=4.33e2  M=6.083 μB ∫|m|=10.857 μB
SCF iter   2: F=-218929.690901 eV  dr2=3.73e1  M=0.000 μB ∫|m|=4.838 μB
SCF iter  10: F=-218947.436732 eV  dr2=3.81e-4  M=0.000 μB ∫|m|=0.057 μB
SCF iter  18: F=-218947.436950 eV  dr2=1.07e-9  M=0.000 μB ∫|m|=0.000 μB
SCF converged after 18 iterations
Magnetization: 0.0000 μB (256.0000 up, 256.0000 down)
Absolute magnetization: 0.0000 μB (∫|ρ↑−ρ↓|, with the PAW one-centre terms)
E sigma→0 (E₀):  -218947.436950 eV

Our DFT code, spin-polarised r²SCAN, polymorph S7, seeded moments: opposed 1 (some lines and columns)
Crystal: 54 atoms, lattice volume = 1556.428 Å³
Starting moments: Σ|m| = 54 μB on 54 of 54 sites
SCF iter   1: F=-218626.617910 eV  dr2=4.05e2  M=0.142 μB ∫|m|=11.236 μB
SCF iter   2: F=-218930.410328 eV  dr2=3.54e1  M=0.000 μB ∫|m|=5.178 μB
SCF iter  10: F=-218947.436736 eV  dr2=3.47e-4  M=0.000 μB ∫|m|=0.056 μB
SCF iter  18: F=-218947.436950 eV  dr2=1.10e-9  M=0.000 μB ∫|m|=0.000 μB
SCF converged after 18 iterations
Magnetization: 0.0000 μB (256.0000 up, 256.0000 down)
Absolute magnetization: 0.0001 μB (∫|ρ↑−ρ↓|, with the PAW one-centre terms)
E sigma→0 (E₀):  -218947.436950 eV

Our DFT code, spin-polarised r²SCAN, polymorph S7, seeded moments: opposed 2 (some lines and columns)
Crystal: 54 atoms, lattice volume = 1556.428 Å³
Starting moments: Σ|m| = 54 μB on 54 of 54 sites
SCF iter   1: F=-218618.637115 eV  dr2=4.13e2  M=0.460 μB ∫|m|=11.176 μB
SCF iter   2: F=-218930.036650 eV  dr2=3.61e1  M=0.000 μB ∫|m|=5.151 μB
SCF iter  10: F=-218947.436696 eV  dr2=3.63e-4  M=0.000 μB ∫|m|=0.068 μB
SCF iter  18: F=-218947.436950 eV  dr2=8.97e-10  M=0.000 μB ∫|m|=0.000 μB
SCF converged after 18 iterations
Magnetization: 0.0000 μB (256.0000 up, 256.0000 down)
Absolute magnetization: 0.0001 μB (∫|ρ↑−ρ↓|, with the PAW one-centre terms)
E sigma→0 (E₀):  -218947.436950 eV

Our DFT code, spin-polarised r²SCAN, polymorph S76, seeded moments: parallel (some lines and columns)
Crystal: 54 atoms, lattice volume = 1569.829 Å³
Starting moments: Σ|m| = 54 μB on 54 of 54 sites
SCF iter   1: F=-218719.094301 eV  dr2=3.04e2  M=3.084 μB ∫|m|=9.332 μB
SCF iter   2: F=-218932.179969 eV  dr2=3.29e1  M=0.000 μB ∫|m|=4.791 μB
SCF iter  10: F=-218947.304819 eV  dr2=1.96e-4  M=0.000 μB ∫|m|=0.158 μB
SCF iter  18: F=-218947.305646 eV  dr2=8.50e-10  M=0.000 μB ∫|m|=0.000 μB
SCF converged after 18 iterations
Magnetization: 0.0000 μB (256.0000 up, 256.0000 down)
Absolute magnetization: 0.0001 μB (∫|ρ↑−ρ↓|, with the PAW one-centre terms)
E sigma→0 (E₀):  -218947.305646 eV

Our DFT code, spin-polarised r²SCAN, polymorph S76, seeded moments: opposed 1 (some lines and columns)
Crystal: 54 atoms, lattice volume = 1569.829 Å³
Starting moments: Σ|m| = 54 μB on 54 of 54 sites
SCF iter   1: F=-218718.022442 eV  dr2=3.05e2  M=2.000 μB ∫|m|=10.576 μB
SCF iter   2: F=-218932.572022 eV  dr2=3.16e1  M=0.000 μB ∫|m|=5.248 μB
SCF iter  10: F=-218947.304971 eV  dr2=1.51e-4  M=0.000 μB ∫|m|=0.134 μB
SCF iter  18: F=-218947.305646 eV  dr2=9.70e-10  M=0.000 μB ∫|m|=0.000 μB
SCF converged after 18 iterations
Magnetization: 0.0000 μB (256.0000 up, 256.0000 down)
Absolute magnetization: 0.0001 μB (∫|ρ↑−ρ↓|, with the PAW one-centre terms)
E sigma→0 (E₀):  -218947.305646 eV

Our DFT code, spin-polarised r²SCAN, polymorph S76, seeded moments: opposed 2 (some lines and columns)
Crystal: 54 atoms, lattice volume = 1569.829 Å³
Starting moments: Σ|m| = 54 μB on 54 of 54 sites
SCF iter   1: F=-218719.675697 eV  dr2=3.04e2  M=2.000 μB ∫|m|=10.108 μB
SCF iter   2: F=-218936.343513 eV  dr2=2.49e1  M=0.000 μB ∫|m|=4.975 μB
SCF iter  10: F=-218947.305527 eV  dr2=2.02e-4  M=0.000 μB ∫|m|=0.034 μB
SCF iter  18: F=-218947.305646 eV  dr2=9.14e-10  M=0.000 μB ∫|m|=0.000 μB
SCF converged after 18 iterations
Magnetization: 0.0000 μB (256.0000 up, 256.0000 down)
Absolute magnetization: 0.0001 μB (∫|ρ↑−ρ↓|, with the PAW one-centre terms)
E sigma→0 (E₀):  -218947.305646 eV

Our DFT code, spin-polarised r²SCAN, polymorph S82, seeded moments: parallel (some lines and columns)
Crystal: 54 atoms, lattice volume = 1579.984 Å³
Starting moments: Σ|m| = 54 μB on 54 of 54 sites
SCF iter   1: F=-218514.012484 eV  dr2=5.26e2  M=7.937 μB ∫|m|=13.021 μB
SCF iter   2: F=-218930.201461 eV  dr2=3.59e1  M=0.000 μB ∫|m|=4.662 μB
SCF iter  10: F=-218947.305297 eV  dr2=6.04e-4  M=0.000 μB ∫|m|=0.064 μB
SCF iter  18: F=-218947.303494 eV  dr2=2.09e-9  M=0.000 μB ∫|m|=0.000 μB
SCF converged after 18 iterations
Magnetization: 0.0000 μB (256.0000 up, 256.0000 down)
Absolute magnetization: 0.0001 μB (∫|ρ↑−ρ↓|, with the PAW one-centre terms)
E sigma→0 (E₀):  -218947.303494 eV

Our DFT code, spin-polarised r²SCAN, polymorph S82, seeded moments: opposed 1 (some lines and columns)
Crystal: 54 atoms, lattice volume = 1579.984 Å³
Starting moments: Σ|m| = 54 μB on 54 of 54 sites
SCF iter   1: F=-218544.428959 eV  dr2=4.94e2  M=0.213 μB ∫|m|=12.868 μB
SCF iter   2: F=-218931.077016 eV  dr2=3.39e1  M=0.000 μB ∫|m|=5.008 μB
SCF iter  10: F=-218947.305406 eV  dr2=4.43e-4  M=0.000 μB ∫|m|=0.054 μB
SCF iter  18: F=-218947.303494 eV  dr2=2.30e-9  M=0.000 μB ∫|m|=0.000 μB
SCF converged after 18 iterations
Magnetization: 0.0000 μB (256.0000 up, 256.0000 down)
Absolute magnetization: 0.0001 μB (∫|ρ↑−ρ↓|, with the PAW one-centre terms)
E sigma→0 (E₀):  -218947.303494 eV

Our DFT code, spin-polarised r²SCAN, polymorph S82, seeded moments: opposed 2 (some lines and columns)
Crystal: 54 atoms, lattice volume = 1579.984 Å³
Starting moments: Σ|m| = 54 μB on 54 of 54 sites
SCF iter   1: F=-218533.417439 eV  dr2=5.06e2  M=2.448 μB ∫|m|=12.777 μB
SCF iter   2: F=-218929.772921 eV  dr2=3.70e1  M=0.000 μB ∫|m|=5.165 μB
SCF iter  10: F=-218947.303216 eV  dr2=5.02e-4  M=0.000 μB ∫|m|=0.064 μB
SCF iter  18: F=-218947.303494 eV  dr2=1.84e-9  M=0.000 μB ∫|m|=0.000 μB
SCF converged after 18 iterations
Magnetization: 0.0000 μB (256.0000 up, 256.0000 down)
Absolute magnetization: 0.0001 μB (∫|ρ↑−ρ↓|, with the PAW one-centre terms)
E sigma→0 (E₀):  -218947.303494 eV

Our DFT code, spin-polarised r²SCAN, polymorph S86, seeded moments: parallel (some lines and columns)
Crystal: 54 atoms, lattice volume = 1563.565 Å³
Starting moments: Σ|m| = 54 μB on 54 of 54 sites
SCF iter   1: F=-218658.988484 eV  dr2=3.71e2  M=4.036 μB ∫|m|=10.608 μB
SCF iter   2: F=-218935.385770 eV  dr2=2.71e1  M=0.000 μB ∫|m|=4.629 μB
SCF iter  10: F=-218947.261814 eV  dr2=3.02e-4  M=0.000 μB ∫|m|=0.053 μB
SCF iter  18: F=-218947.261985 eV  dr2=7.40e-10  M=0.000 μB ∫|m|=0.000 μB
SCF converged after 18 iterations
Magnetization: 0.0000 μB (256.0000 up, 256.0000 down)
Absolute magnetization: 0.0001 μB (∫|ρ↑−ρ↓|, with the PAW one-centre terms)
E sigma→0 (E₀):  -218947.261985 eV

Our DFT code, spin-polarised r²SCAN, polymorph S86, seeded moments: opposed 1 (some lines and columns)
Crystal: 54 atoms, lattice volume = 1563.565 Å³
Starting moments: Σ|m| = 54 μB on 54 of 54 sites
SCF iter   1: F=-218649.161597 eV  dr2=3.81e2  M=-1.249 μB ∫|m|=11.323 μB
SCF iter   2: F=-218930.422993 eV  dr2=3.52e1  M=0.000 μB ∫|m|=5.246 μB
SCF iter  10: F=-218947.261528 eV  dr2=3.84e-4  M=0.000 μB ∫|m|=0.096 μB
SCF iter  18: F=-218947.261985 eV  dr2=5.92e-10  M=0.000 μB ∫|m|=0.000 μB
SCF converged after 18 iterations
Magnetization: 0.0000 μB (256.0000 up, 256.0000 down)
Absolute magnetization: 0.0001 μB (∫|ρ↑−ρ↓|, with the PAW one-centre terms)
E sigma→0 (E₀):  -218947.261985 eV

Our DFT code, spin-polarised r²SCAN, polymorph S86, seeded moments: opposed 2 (some lines and columns)
Crystal: 54 atoms, lattice volume = 1563.565 Å³
Starting moments: Σ|m| = 54 μB on 54 of 54 sites
SCF iter   1: F=-218668.348432 eV  dr2=3.60e2  M=-1.923 μB ∫|m|=11.042 μB
SCF iter   2: F=-218929.668681 eV  dr2=3.63e1  M=0.000 μB ∫|m|=5.223 μB
SCF iter  10: F=-218947.261078 eV  dr2=1.81e-4  M=0.000 μB ∫|m|=0.159 μB
SCF iter  18: F=-218947.261985 eV  dr2=5.46e-10  M=0.000 μB ∫|m|=0.000 μB
SCF converged after 18 iterations
Magnetization: 0.0000 μB (256.0000 up, 256.0000 down)
Absolute magnetization: 0.0001 μB (∫|ρ↑−ρ↓|, with the PAW one-centre terms)
E sigma→0 (E₀):  -218947.261985 eV

Our DFT code, spin-polarised r²SCAN, polymorph S9, seeded moments: parallel (some lines and columns)
Crystal: 54 atoms, lattice volume = 1541.307 Å³
Starting moments: Σ|m| = 54 μB on 54 of 54 sites
SCF iter   1: F=-218576.573597 eV  dr2=4.58e2  M=7.705 μB ∫|m|=12.091 μB
SCF iter   2: F=-218929.811701 eV  dr2=3.72e1  M=0.000 μB ∫|m|=4.847 μB
SCF iter  10: F=-218947.364666 eV  dr2=3.43e-4  M=0.000 μB ∫|m|=0.057 μB
SCF iter  18: F=-218947.364881 eV  dr2=8.94e-10  M=0.000 μB ∫|m|=0.000 μB
SCF converged after 18 iterations
Magnetization: 0.0000 μB (256.0000 up, 256.0000 down)
Absolute magnetization: 0.0000 μB (∫|ρ↑−ρ↓|, with the PAW one-centre terms)
E sigma→0 (E₀):  -218947.364881 eV

Our DFT code, spin-polarised r²SCAN, polymorph S9, seeded moments: opposed 1 (some lines and columns)
Crystal: 54 atoms, lattice volume = 1541.307 Å³
Starting moments: Σ|m| = 54 μB on 54 of 54 sites
SCF iter   1: F=-218577.957562 eV  dr2=4.56e2  M=0.677 μB ∫|m|=12.176 μB
SCF iter   2: F=-218928.702906 eV  dr2=3.84e1  M=0.000 μB ∫|m|=5.362 μB
SCF iter  10: F=-218947.364513 eV  dr2=4.02e-4  M=0.000 μB ∫|m|=0.085 μB
SCF iter  18: F=-218947.364881 eV  dr2=8.70e-10  M=0.000 μB ∫|m|=0.000 μB
SCF converged after 18 iterations
Magnetization: 0.0000 μB (256.0000 up, 256.0000 down)
Absolute magnetization: 0.0001 μB (∫|ρ↑−ρ↓|, with the PAW one-centre terms)
E sigma→0 (E₀):  -218947.364881 eV

Our DFT code, spin-polarised r²SCAN, polymorph S9, seeded moments: opposed 2 (some lines and columns)
Crystal: 54 atoms, lattice volume = 1541.307 Å³
Starting moments: Σ|m| = 54 μB on 54 of 54 sites
SCF iter   1: F=-218575.696946 eV  dr2=4.59e2  M=-0.267 μB ∫|m|=11.965 μB
SCF iter   2: F=-218928.074800 eV  dr2=3.95e1  M=0.000 μB ∫|m|=5.148 μB
SCF iter  10: F=-218947.364410 eV  dr2=4.89e-4  M=0.000 μB ∫|m|=0.100 μB
SCF iter  18: F=-218947.364881 eV  dr2=7.88e-10  M=0.000 μB ∫|m|=0.000 μB
SCF converged after 18 iterations
Magnetization: 0.0000 μB (256.0000 up, 256.0000 down)
Absolute magnetization: 0.0001 μB (∫|ρ↑−ρ↓|, with the PAW one-centre terms)
E sigma→0 (E₀):  -218947.364881 eV
